# Excerpts of the DFT runs: ErAs3O9

Calculated with VASP (r²SCAN+rVV10).

The nominal charges in ErAs3O9 are Er +3, As +5 and O -2.

VASP, the last line of OSZICAR for every state that had DFT:
polymorph S2, state S2, 26 atoms: 1 F= -.30618673E+03 E0= -.30618673E+03  d E =-.383244E-15
    E0 / atoms = -306.18673 / 26 = -11.77641 eV
polymorph S1, state S1, 26 atoms: 1 F= -.30618358E+03 E0= -.30618358E+03  d E =-.208581E-35
    E0 / atoms = -306.18358 / 26 = -11.77629 eV
polymorph S3, state S3, 52 atoms: 1 F= -.61232044E+03 E0= -.61232044E+03  d E =-.640787E-27
    E0 / atoms = -612.32044 / 52 = -11.77539 eV
polymorph S6, state S6, 52 atoms: 1 F= -.61215991E+03 E0= -.61215991E+03  d E =-.219330E-22
    E0 / atoms = -612.15991 / 52 = -11.77231 eV
polymorph S4, state S4, 52 atoms: 1 F= -.61213681E+03 E0= -.61213681E+03  d E =-.489193E-13
    E0 / atoms = -612.13681 / 52 = -11.77186 eV
polymorph S7, state S7, 52 atoms: 1 F= -.61212852E+03 E0= -.61212852E+03  d E =-.255864E-21
    E0 / atoms = -612.12852 / 52 = -11.77170 eV
polymorph S5, state S5, 52 atoms: 1 F= -.61210845E+03 E0= -.61210845E+03  d E =-.122112E-22
    E0 / atoms = -612.10845 / 52 = -11.77132 eV
polymorph S8, state S8, 26 atoms: 1 F= -.30594668E+03 E0= -.30594668E+03  d E =-.312269E-11
    E0 / atoms = -305.94668 / 26 = -11.76718 eV
polymorph S11, state S11, 52 atoms: 1 F= -.61075546E+03 E0= -.61075546E+03  d E =-.445598E-27
    E0 / atoms = -610.75546 / 52 = -11.74530 eV
polymorph S13, state S13, 52 atoms: 1 F= -.60993301E+03 E0= -.60993301E+03  d E =-.679504E-36
    E0 / atoms = -609.93301 / 52 = -11.72948 eV
polymorph S12, state S12, 52 atoms: 1 F= -.60992345E+03 E0= -.60992345E+03  d E =-.146462E-13
    E0 / atoms = -609.92345 / 52 = -11.72930 eV
polymorph S15, state S15, 52 atoms: 1 F= -.60967981E+03 E0= -.60967981E+03  d E =-.175303E-38
    E0 / atoms = -609.67981 / 52 = -11.72461 eV
polymorph S30, state S30, 26 atoms: 1 F= -.30460326E+03 E0= -.30460326E+03  d E =-.390637E-43
    E0 / atoms = -304.60326 / 26 = -11.71551 eV

VASP's OSZICAR for state S2:
       N       E                     dE             d eps       ncg     rms          rms(c)
DAV:   1    -0.306153291635E+03   -0.30615E+03   -0.59471E+00  5025   0.190E+01    0.298E+00
DAV:   2    -0.306184351162E+03   -0.31060E-01   -0.46308E-01  4350   0.388E+00    0.166E+00
DAV:   3    -0.306186682338E+03   -0.23312E-02   -0.87249E-02  5610   0.184E+00    0.513E-01
DAV:   4    -0.306186748588E+03   -0.66250E-04   -0.32589E-03  5190   0.444E-01    0.127E-01
DAV:   5    -0.306186688334E+03    0.60254E-04   -0.71814E-04  5835   0.176E-01    0.526E-02
DAV:   6    -0.306186705608E+03   -0.17274E-04   -0.13265E-04  5025   0.591E-02    0.177E-02
DAV:   7    -0.306186715895E+03   -0.10288E-04   -0.98356E-06  2685   0.253E-02    0.122E-02
DAV:   8    -0.306186724326E+03   -0.84310E-05   -0.26131E-06  2625   0.140E-02    0.357E-03
DAV:   9    -0.306186725025E+03   -0.69857E-06   -0.11223E-06  2310   0.133E-02
   1 F= -.30618673E+03 E0= -.30618673E+03  d E =-.383244E-15

VASP's OUTCAR for state S2, positions and forces, with the atoms in the order O O O O O O O O O O O O O O O O O O As As As As As As Er Er:
 POSITION                                       TOTAL-FORCE (eV/Angst)
 -----------------------------------------------------------------------------------
      2.61443      3.31348      1.41486         0.003646     -0.002105     -0.001200
      5.73912      3.31348      1.41486        -0.003646     -0.002105     -0.001200
      4.17677      0.60742      1.41486        -0.000000      0.004210     -0.001200
     -2.57689      6.31069      3.45708        -0.002340      0.001351      0.002445
      2.57689      6.31069      3.45708         0.002340      0.001351      0.002445
      0.00000      1.84739      3.45708        -0.000000     -0.002702      0.002445
      5.69339      1.53584      3.48312        -0.001827      0.001055      0.001951
      2.66016      1.53584      3.48312         0.001827      0.001055      0.001951
      4.17677      4.16270      3.48312        -0.000000     -0.002110      0.001951
      6.75366      0.92369      1.41385         0.002340     -0.001351     -0.002445
      1.59988      0.92369      1.41385        -0.002340     -0.001351     -0.002445
      4.17677      5.38700      1.41385        -0.000000      0.002702     -0.002445
      1.51662      5.69854      1.38780        -0.001827     -0.001055     -0.001951
      0.00000      3.07168      1.38780        -0.000000      0.002110     -0.001951
     -1.51662      5.69854      1.38780         0.001827     -0.001055     -0.001951
      1.56234      3.92090      3.45606        -0.003646      0.002105      0.001200
     -1.56234      3.92090      3.45606         0.003646      0.002105      0.001200
     -0.00000      6.62696      3.45606        -0.000000     -0.004210      0.001200
      2.80559      4.85943      2.43546        -0.001004     -0.001739     -0.000000
     -1.37118      2.37495      2.43546        -0.001004      0.001739     -0.000000
      2.74236      0.00000      2.43546         0.002009      0.000000     -0.000000
      5.61119      0.00000      2.43546        -0.002009      0.000000     -0.000000
      1.37118      2.37495      2.43546         0.001004      0.001739     -0.000000
     -2.80559      4.85943      2.43546         0.001004     -0.001739     -0.000000
      4.17677      2.41146      0.02519        -0.000000      0.000000      0.000534
      0.00000      4.82292      4.84574        -0.000000      0.000000     -0.000534
 -----------------------------------------------------------------------------------
    total drift:                               -0.000000     -0.000000      0.000000
